# Thermal expansion and heat capacity: MnAsTe4F, polymorph S40

The nominal charges in MnAsTe4F are Mn +4, As +5, Te -2 and F -1.

Thermal expansion and heat capacity of polymorph S40, from harmonic phonons in the learned potential
| At 300 K | Value | Error bar | The bar covers |
| --- | --- | --- | --- |
| Volume expansion, first order (10⁻⁶/K) | 46.3 | ±13.8 | supercell, mesh and strain; the two theories |
| Volume expansion, quasi-harmonic over volume (10⁻⁶/K) | 34.4 | ±13.1 | the two theories; the fit's range |
| Grüneisen parameter, αBV/Cv | 0.89 | ±0.26 | supercell, mesh and strain; the two theories |
| Cp (J/(K mol of atoms)) | 24.68 | ±0.24 | supercell, mesh and strain; the expansion's bar |
| Vibrational entropy (J/(K mol of atoms)) | 42.96 | ±0.11 | supercell, mesh and strain |
| Static bulk modulus (GPa) | 29.3 | ±0.2 | supercell, mesh and strain |
| Bulk modulus, quasi-harmonic over volume (GPa) | 27.8 | ±4.0 | the fit's range |
| Cp (J/(g K)) | 0.262 | ±0.003 | supercell, mesh and strain; the expansion's bar |
| Debye temperature of the hot limit, from the mean square frequency (K) | 284 | not calculated | nothing |

Linear expansion of S40 at 300 K, to first order (10⁻⁶/K)
| Run | Along a | Along b | Along c | Least principal value | Middle | Greatest |
| --- | --- | --- | --- | --- | --- | --- |
| Main | −5.3 | 11.0 | 36.6 | −29.3 | 16.7 | 58.9 |
| Repeated with other settings | −9.5 | 10.3 | 34.6 | −32.7 | 23.2 | 48.8 |

Against temperature
| T (K) | Volume expansion, first order (10⁻⁶/K) | Volume expansion, quasi-harmonic over volume (10⁻⁶/K) | Cp, first order (J/(g K)) | Bulk modulus, quasi-harmonic over volume (GPa) |
| --- | --- | --- | --- | --- |
| 100 | 40.3 | 28.8 | 0.201 | 28.9 |
| 200 | 44.9 | 32.9 | 0.247 | 28.3 |
| 300 | 46.3 | 34.4 | 0.262 | 27.8 |
| 400 | 46.9 | 35.2 | 0.270 | 27.3 |

Sources of the error bar on the first-order volume expansion of S40, added in quadrature
| Source | Arithmetic | Change (10⁻⁶/K) |
| --- | --- | --- |
| supercell, mesh and strain | 39.26 − 46.30 | −7.04 |
| the two theories | 34.41 − 46.30 | −11.89 |

Limits and warnings
No bar covers anharmonicity beyond the quasi-harmonic level or the functional's error.
For these phonons DFT's structure of S40 was relaxed afresh in the learned potential, which changed it by −1.3% in volume and up to 0.45 Å in an atom's place. The phonons are those of the result, which can differ from the search's structure too.
With the force constants interpolated between the supercell's own wave vectors, S40 has imaginary modes down to 0.17i THz, which are left out of any sum that meets them. At q = (1/8, 0, −3/8) in the conventional cell's reciprocal axes, interpolation gives 0.12i THz, and a supercell that holds that wave vector gives 0.31 THz. So that mode is an artefact of the interpolation.
The potential has no spins, so magnetic order, its heat capacity and its coupling to the lattice are left out.
In S40 45% of the rms force at 300 K isn't harmonic, so its values at that temperature and above are rough.
No separate long-range electric term is added to the phonons, so the splitting of longitudinal from transverse optical modes is missing at Γ and rough near it.
Values above room temperature assume that the phase survives. The electrons' heat capacity is left out.

Wall time and hardware
The relaxation and the phonons at rest, under strain and at each volume, with their tests, in the learned potential, for S40 (28 atoms in the cell): 9 s on one H100 and 20 CPU cores, both shared with up to five other calculations.


The route over volume fits a parabola to the phonons' free energy and entropy. On the same volumes, other polynomials give:
| T (K) | Fit | Volume expansion (10⁻⁶/K) | Bulk modulus (GPa) |
| --- | --- | --- | --- |
| 300 | Parabola, as above | 34.4 | 27.8 |
| 300 | Cubic | 29.4 | 32.4 |
| 300 | Quartic | 20.4 | 33.0 |
So these quasi-harmonic values hang on the fit's order, which no bar covers. The higher orders also follow the noise more, so they
  don't replace the parabola's.